# The study of self-trapping for S1: AgB3PbF12

Its other runs
| Program | Run | Functional | Cutoff or basis | Atoms | k-mesh | Energy (eV) | Levels round the gap (eV) |
| --- | --- | --- | --- | --- | --- | --- | --- |
| VASP | supercell | pbesol | 420 eV | 102 | one point | −576.52039 | −0.234 −0.202 3.558 3.779 |
| VASP | supercell | r2scan+rvv10 | 420 eV | 102 | one point | −1082.29623 | −0.164 −0.149 4.191 4.419 |
| VASP | supercell distorted for a carrier | pbesol | 420 eV | 102 | one point | −575.29901 | 1.544 2.211 3.296 3.740 |
| VASP | supercell distorted for a carrier | pbesol | 420 eV | 102 | one point | −575.29329 | 1.582 2.212 3.294 3.724 |
| VASP | supercell distorted for a carrier | pbesol | 420 eV | 102 | one point | −575.31388 | 1.578 2.202 3.296 3.728 |
| VASP | supercell distorted for a carrier | pbesol | 420 eV | 102 | one point | −575.28012 | 1.608 2.237 3.283 3.732 |
| VASP | supercell distorted for a carrier | pbesol | 420 eV | 102 | one point | −575.22918 | 1.631 2.283 3.300 3.712 |
| VASP | supercell distorted for a carrier | pbesol | 420 eV | 102 | one point | −575.24570 | 1.601 2.269 3.298 3.708 |
| VASP | supercell distorted for a carrier | pbesol | 420 eV | 102 | one point | −575.31176 | 1.577 2.206 3.287 3.711 |
| VASP | supercell distorted for a carrier | pbesol | 420 eV | 102 | one point | −575.28697 | 1.548 2.221 3.265 3.710 |
| VASP | supercell distorted for a carrier | r2scan+rvv10 | 420 eV | 102 | one point | −1080.98899 | 1.770 2.411 3.905 4.357 |
| VASP | supercell | pbesol | 420 eV | 102 | one point | −576.51661 | −0.241 −0.222 3.553 3.774 |
| VASP | supercell distorted for a carrier | pbesol | 420 eV | 102 | one point | −575.50386 | 0.922 1.113 3.359 3.896 |
| VASP | supercell distorted for a carrier | pbesol | 420 eV | 102 | one point | −575.62459 | 1.054 1.336 3.304 3.860 |
| VASP | supercell distorted for a carrier | r2scan+rvv10 | 420 eV | 102 | one point | −1081.50820 | 1.107 1.458 3.896 4.450 |
